# Adsorption by DFT for S3: TlPd2Cl5

Its self-consistent runs, the preliminary ones and those for corrections included. Energies and band edges depend on the cutoff and k-points, and different programs and functionals share no zero. A gap that is reported also takes in k-points off these meshes
| Program | Functional | Cutoff (eV) | Cell | Å³/atom | k-points | Energy (eV) | Band edges on its mesh (eV) | Pressure (GPa) | Largest force (eV/Å) |
| --- | --- | --- | --- | --- | --- | --- | --- | --- | --- |
| Our DFT code | r2scan+rvv10 | 500 | Tl2Pd4Cl10 | 23.811 | 18 | −61688.45669 | 5.4531 6.5808 | 0.016 | 0.0285 |
| Our DFT code | r2scan+rvv10 | 500 | Tl2Pd4Cl10 | 23.782 | 18 | −61688.45722 | 5.4642 6.5903 | 0.000 | 0.0004 |
| Our DFT code | r2scan+rvv10 | 500 | Tl2Pd4Cl10 | 23.782 | 61 | −61688.45729 | 5.4513 6.5390 | 0.000 | 0.0005 |
| Our DFT code | r2scan+rvv10 | 500 | Cl20Pd8Tl4 | 47.657 | 4 | −123375.64183 | −0.5067 0.7953 | −0.019 | 0.0073 |
| Our DFT code | r2scan+rvv10 | 500 | Cl20Pd8Tl4O1 | 46.213 | 4 | −123940.44500 | −0.2987 0.9230 | −0.001 | 0.1519 |
| Our DFT code | r2scan+rvv10 (spin) | 500 | Cl20Pd8Tl4O1 | 46.213 | 4 | −123940.44500 | −0.2986 0.9231 | −0.001 | 0.1519 |
| Our DFT code | r2scan+rvv10 | 500 | Cl20Pd8Tl4O1 | 46.213 | 4 | −123940.11911 | −0.3858 0.8431 | 0.146 | 0.3467 |
| Our DFT code | r2scan+rvv10 (spin) | 500 | Cl20Pd8Tl4O1 | 46.213 | 4 | −123940.11911 | −0.3858 0.8431 | 0.146 | 0.3467 |
| Our DFT code | r2scan+rvv10 | 500 | Cl20Pd8Tl4O1 | 46.213 | 4 | −123940.33738 | −0.3447 0.7750 | −0.072 | 0.2726 |
| Our DFT code | r2scan+rvv10 (spin) | 500 | Cl20Pd8Tl4O1 | 46.213 | 4 | −123940.33738 | −0.3447 0.7750 | −0.073 | 0.2726 |
| Our DFT code | r2scan+rvv10 | 500 | Cl20Pd8Tl4O1 | 46.213 | 4 | −123940.45059 | −0.3117 0.9257 | 0.000 | 0.1125 |
| Our DFT code | r2scan+rvv10 | 500 | Cl20Pd8Tl4O1 | 46.213 | 4 | −123940.41650 | −0.3508 0.8157 | −0.089 | 0.2041 |
| Our DFT code | r2scan+rvv10 | 500 | Cl20Pd8Tl4O1 | 46.213 | 4 | −123940.12464 | −0.3900 0.8513 | 0.131 | 0.3541 |
| Our DFT code | r2scan+rvv10 | 500 | Cl20Pd8Tl4O1 | 46.213 | 8 | −123940.45174 | −0.2953 0.8715 | −0.000 | 0.1134 |
| Our DFT code | r2scan+rvv10 | 500 | Cl20Pd8Tl4O1 | 46.213 | 8 | −123940.41763 | −0.3346 0.7764 | −0.089 | 0.2050 |
| Our DFT code | r2scan+rvv10 | 500 | Cl20Pd8Tl4 | 47.657 | 8 | −123375.63162 | −0.4823 0.7365 | −0.017 | 0.0075 |
| Our DFT code | r2scan+rvv10 | 500 | Cl20Pd8Tl4 | 47.657 | 4 | −123375.62986 | −0.4980 0.8002 | −0.013 | 0.0240 |
| Our DFT code | r2scan+rvv10 | 500 | Cl20Pd8Tl4 | 47.657 | 4 | −123375.63019 | −0.5064 0.7957 | −0.017 | 0.0075 |
| Our DFT code | r2scan+rvv10 (spin) | 500 | O1 | 1950.000 | 1 | −562.78598 | −7.8104 −5.3758 | 0.000 | 0.0000 |
| Our DFT code | r2scan+rvv10 | 500 | Cl20Pd8Tl4C1O1 | 44.854 | 4 | −124193.53516 | −0.3519 0.9526 | −0.027 | 0.1367 |
| Our DFT code | r2scan+rvv10 | 500 | Cl20Pd8Tl4C1O1 | 44.854 | 4 | −124193.54010 | −0.3367 0.9641 | −0.018 | 0.0180 |
| Our DFT code | r2scan+rvv10 | 500 | Cl20Pd8Tl4C1O1 | 44.854 | 8 | −124193.54158 | −0.3122 0.9052 | −0.018 | 0.0187 |
| Our DFT code | r2scan+rvv10 | 500 | O1H2 | 650.000 | 1 | −599.93122 | −7.5152 −0.2824 | −0.000 | 0.0027 |
| Our DFT code | r2scan+rvv10 | 500 | H2 | 975.000 | 1 | −31.80139 | −10.7587 0.1264 | 0.000 | 0.0089 |
| Our DFT code | r2scan+rvv10 | 500 | O1C1 | 975.000 | 1 | −817.71846 | −9.3263 −1.5222 | 0.000 | 0.0030 |
